# Tests for magnetic moments: Na4Li4In5Cu5P6

The nominal charges in Na4Li4In5Cu5P6 are Na +1, Li +1, In +1, Cu +1 and P -3.

Fixed total moments in r²SCAN, polymorph F1 (state F1-29). The parallel start kept small moments, so its end isn't the state with M = 0
M (μB a cell)  E (eV)         above that end (meV a cell)
1.2            -145108.17858  113.02
2.4            -145107.75099  540.61
4.8            -145106.27284  2018.76
9.6            -145102.22189  6069.71
19.2           -145090.1544   18137.21

Fixed total moments in r²SCAN, polymorph F1-8. The parallel start kept small moments, so its end isn't the state with M = 0
M (μB a cell)  E (eV)         above that end (meV a cell)
1.2            -145108.52781  57.33
2.4            -145108.17297  412.16
4.8            -145106.87299  1712.15
9.6            -145102.67386  5911.28
19.2           -145090.89741  17687.73

Fixed total moments in r²SCAN, polymorph S16. The parallel start kept small moments, so its end isn't the state with M = 0
M (μB a cell)  E (eV)         above that end (meV a cell)
1.2            -145108.45633  73.48
2.4            -145108.12397  405.83
4.8            -145106.7599   1769.91
9.6            -145102.69944  5830.37
19.2           -145090.70556  17824.25

Fixed total moments in r²SCAN, polymorph S17. The parallel start kept small moments, so its end isn't the state with M = 0
M (μB a cell)  E (eV)         above that end (meV a cell)
1.2            -145108.62077  25.19
2.4            -145108.42108  224.89
4.8            -145107.60514  1040.83
9.6            -145103.72747  4918.49
19.2           -145091.70196  16944.01

Fixed total moments in r²SCAN, polymorph S19. The parallel start kept small moments, so its end isn't the state with M = 0
M (μB a cell)  E (eV)         above that end (meV a cell)
1.2            -145108.21313  31.87
2.4            -145108.13131  113.70
4.8            -145107.2887   956.31
9.6            -145103.21993  5025.07
19.2           -145091.04515  17199.86

Fixed total moments in r²SCAN, polymorph S21. The parallel start kept small moments, so its end isn't the state with M = 0
M (μB a cell)  E (eV)         above that end (meV a cell)
1.2            -145108.39968  83.12
2.4            -145108.02383  458.96
4.8            -145106.57072  1912.07
9.6            -145102.47547  6007.32
19.2           -145090.64494  17837.85

Our DFT code, spin-polarised r²SCAN, polymorph S23, seeded moments: parallel (some lines and columns)
Crystal: 48 atoms, lattice volume = 885.909 Å³
Starting moments: Σ|m| = 48 μB on 48 of 48 sites
SCF iter   1: F=-144840.851888 eV  dr2=3.00e2  M=7.762 μB ∫|m|=9.102 μB
SCF iter   2: F=-145071.213769 eV  dr2=3.48e1  M=1.621 μB ∫|m|=3.664 μB
SCF iter  14: F=-145108.759416 eV  dr2=4.59e-4  M=0.021 μB ∫|m|=0.057 μB
SCF iter  26: F=-145108.759668 eV  dr2=2.91e-9  M=0.000 μB ∫|m|=0.000 μB
SCF converged after 26 iterations
Magnetization: 0.0001 μB (238.0001 up, 237.9999 down)
Absolute magnetization: 0.0002 μB (∫|ρ↑−ρ↓|, with the PAW one-centre terms)
E sigma→0 (E₀):  -145108.752965 eV

Our DFT code, spin-polarised r²SCAN, polymorph S23, seeded moments: opposed 1 (some lines and columns)
Crystal: 48 atoms, lattice volume = 885.909 Å³
Starting moments: Σ|m| = 48 μB on 48 of 48 sites
SCF iter   1: F=-144899.020960 eV  dr2=2.41e2  M=-0.818 μB ∫|m|=9.282 μB
SCF iter   2: F=-145073.337308 eV  dr2=3.26e1  M=-0.397 μB ∫|m|=4.652 μB
SCF iter  14: F=-145108.759583 eV  dr2=9.11e-5  M=-0.007 μB ∫|m|=0.042 μB
SCF iter  26: F=-145108.759668 eV  dr2=1.73e-10  M=-0.000 μB ∫|m|=0.000 μB
SCF converged after 26 iterations
Magnetization: -0.0000 μB (238.0000 up, 238.0000 down)
Absolute magnetization: 0.0001 μB (∫|ρ↑−ρ↓|, with the PAW one-centre terms)
E sigma→0 (E₀):  -145108.752965 eV

Our DFT code, spin-polarised r²SCAN, polymorph S23, seeded moments: opposed 2 (some lines and columns)
Crystal: 48 atoms, lattice volume = 885.909 Å³
Starting moments: Σ|m| = 48 μB on 48 of 48 sites
SCF iter   1: F=-144900.624465 eV  dr2=2.39e2  M=-1.132 μB ∫|m|=8.923 μB
SCF iter   2: F=-145049.181638 eV  dr2=5.63e1  M=0.007 μB ∫|m|=4.489 μB
SCF iter  11: F=-145108.757493 eV  dr2=3.91e-3  M=-0.074 μB ∫|m|=0.240 μB
SCF iter  21: F=-145108.759668 eV  dr2=4.59e-8  M=0.000 μB ∫|m|=0.001 μB
SCF converged after 21 iterations
Magnetization: 0.0004 μB (238.0002 up, 237.9998 down)
Absolute magnetization: 0.0007 μB (∫|ρ↑−ρ↓|, with the PAW one-centre terms)
E sigma→0 (E₀):  -145108.752965 eV

Fixed total moments in r²SCAN, polymorph S23
M (μB a cell)  E (eV)         above M = 0 (meV a cell)
1.2            -145108.71027  42.69
2.4            -145108.38189  371.07
4.8            -145107.15081  1602.16
9.6            -145103.29982  5453.14
19.2           -145091.08211  17670.85

Fixed total moments in r²SCAN, polymorph S25. The parallel start kept small moments, so its end isn't the state with M = 0
M (μB a cell)  E (eV)         above that end (meV a cell)
1.2            -145108.6456   33.57
2.4            -145108.36435  314.82
4.8            -145107.29823  1380.94
9.6            -145103.37167  5307.50
19.2           -145091.51542  17163.75

Our DFT code, spin-polarised r²SCAN, polymorph S34, seeded moments: parallel (some lines and columns)
Crystal: 48 atoms, lattice volume = 880.237 Å³
Starting moments: Σ|m| = 48 μB on 48 of 48 sites
SCF iter   1: F=-144745.690334 eV  dr2=4.00e2  M=9.327 μB ∫|m|=10.348 μB
SCF iter   2: F=-145058.283878 eV  dr2=4.64e1  M=0.669 μB ∫|m|=3.431 μB
SCF iter  14: F=-145108.396796 eV  dr2=2.28e-4  M=0.000 μB ∫|m|=0.035 μB
SCF iter  26: F=-145108.396949 eV  dr2=2.55e-10  M=0.000 μB ∫|m|=0.000 μB
SCF converged after 26 iterations
Magnetization: 0.0000 μB (238.0000 up, 238.0000 down)
Absolute magnetization: 0.0001 μB (∫|ρ↑−ρ↓|, with the PAW one-centre terms)
E sigma→0 (E₀):  -145108.396821 eV

Our DFT code, spin-polarised r²SCAN, polymorph S34, seeded moments: opposed 1 (some lines and columns)
Crystal: 48 atoms, lattice volume = 880.237 Å³
Starting moments: Σ|m| = 48 μB on 48 of 48 sites
SCF iter   1: F=-144761.268398 eV  dr2=3.84e2  M=0.262 μB ∫|m|=10.479 μB
SCF iter   2: F=-145056.937810 eV  dr2=4.72e1  M=0.065 μB ∫|m|=4.448 μB
SCF iter  14: F=-145108.396852 eV  dr2=6.82e-5  M=0.000 μB ∫|m|=0.053 μB
SCF iter  26: F=-145108.396949 eV  dr2=2.20e-10  M=-0.000 μB ∫|m|=0.000 μB
SCF converged after 26 iterations
Magnetization: -0.0000 μB (238.0000 up, 238.0000 down)
Absolute magnetization: 0.0001 μB (∫|ρ↑−ρ↓|, with the PAW one-centre terms)
E sigma→0 (E₀):  -145108.396821 eV

Our DFT code, spin-polarised r²SCAN, polymorph S34, seeded moments: opposed 2 (some lines and columns)
Crystal: 48 atoms, lattice volume = 880.237 Å³
Starting moments: Σ|m| = 48 μB on 48 of 48 sites
SCF iter   1: F=-144759.348114 eV  dr2=3.86e2  M=-1.828 μB ∫|m|=10.905 μB
SCF iter   2: F=-145059.207874 eV  dr2=4.52e1  M=-0.226 μB ∫|m|=4.373 μB
SCF iter  14: F=-145108.396875 eV  dr2=1.18e-4  M=-0.000 μB ∫|m|=0.032 μB
SCF iter  26: F=-145108.396949 eV  dr2=3.32e-10  M=-0.000 μB ∫|m|=0.000 μB
SCF converged after 26 iterations
Magnetization: -0.0000 μB (238.0000 up, 238.0000 down)
Absolute magnetization: 0.0001 μB (∫|ρ↑−ρ↓|, with the PAW one-centre terms)
E sigma→0 (E₀):  -145108.396821 eV

Fixed total moments in r²SCAN, polymorph S34
M (μB a cell)  E (eV)         above M = 0 (meV a cell)
1.2            -145108.24111  155.71
2.4            -145107.90181  495.01
4.8            -145106.64832  1748.51
9.6            -145102.38545  6011.37
19.2           -145090.48208  17914.74
